# A comparison of methods: Ca2Mn2Al6Fe5HgO20

The nominal charges in Ca2Mn2Al6Fe5HgO20 are Ca +2, Mn +3, Al +3, Fe +2, Hg +2 and O -2.

VASP's OUTCAR for polymorph F1, relaxed in r2SCAN+D3(BJ)
  FREE ENERGIE OF THE ION-ELECTRON SYSTEM (eV)
  ---------------------------------------------------
  free  energy   TOTEN  =      -436.66606774 eV
  energy  without entropy=     -436.63848440  energy(sigma->0) =     -436.65227607
 Edisp (eV)   -3.51182
  in kB     -10.07699    -9.85482   -10.14754     0.06282     0.07621     0.05819
  external pressure =      -10.03 kB  Pullay stress =        0.00 kB
 VOLUME and BASIS-vectors are now :
 -----------------------------------------------------------------------------
  energy-cutoff  :      600.00
  volume of cell :      412.92
      direct lattice vectors                 reciprocal lattice vectors
     5.786551643 -0.001050114 -0.006475487     0.172853226  0.097135757  0.018858352
    -2.855470009  5.081021799  0.001501007     0.000077492  0.196843330  0.037326333
    -0.035684366 -2.663556881 14.046549338     0.000079677  0.000023745  0.071196567
  length of vectors
     5.786555362  5.828421206 14.296900257     0.199171360  0.200351086  0.071196615

VASP's OUTCAR for polymorph F1, relaxed in r2SCAN+D4
  FREE ENERGIE OF THE ION-ELECTRON SYSTEM (eV)
  ---------------------------------------------------
  free  energy   TOTEN  =      -436.29548349 eV
  energy  without entropy=     -436.26817670  energy(sigma->0) =     -436.28183010
  Edisp (eV):   -3.13328
  in kB     -10.83927   -10.40365   -10.68584     0.04577    -0.01447    -0.02024
  external pressure =      -10.64 kB  Pullay stress =        0.00 kB
 VOLUME and BASIS-vectors are now :
 -----------------------------------------------------------------------------
  energy-cutoff  :      600.00
  volume of cell :      413.87
      direct lattice vectors                 reciprocal lattice vectors
     5.792007818 -0.000281692 -0.003834210     0.172668811  0.097030188  0.018717771
    -2.857486540  5.084456072  0.002835478     0.000034192  0.196676342  0.037201919
    -0.029646885 -2.658269137 14.053567202     0.000047102 -0.000013209  0.071153912
  length of vectors
     5.792009094  5.832403528 14.302797798     0.198946552  0.200163851  0.071153929

VASP's OUTCAR for polymorph F1, relaxed in r2SCAN+rVV10
  FREE ENERGIE OF THE ION-ELECTRON SYSTEM (eV)
  ---------------------------------------------------
  free  energy   TOTEN  =      -424.93602383 eV
  energy  without entropy=     -424.90814291  energy(sigma->0) =     -424.92208337
  in kB     -10.13230   -10.50257   -10.33091     0.10717    -0.07552    -0.18196
  external pressure =      -10.32 kB  Pullay stress =        0.00 kB
 VOLUME and BASIS-vectors are now :
 -----------------------------------------------------------------------------
  energy-cutoff  :      600.00
  volume of cell :      413.25
      direct lattice vectors                 reciprocal lattice vectors
     5.787343945  0.005658119  0.006768142     0.172673777  0.097198793  0.018838592
    -2.859908676  5.081244631 -0.003164527    -0.000235885  0.196692622  0.037268614
    -0.034278414 -2.661246858 14.045049777    -0.000083263 -0.000002522  0.071198782
  length of vectors
     5.787350669  5.830791940 14.294993288     0.199044546  0.200192389  0.071198831

VASP's OUTCAR for Fe3O4, relaxed in r2SCAN+D3(BJ)
  FREE ENERGIE OF THE ION-ELECTRON SYSTEM (eV)
  ---------------------------------------------------
  free  energy   TOTEN  =      -165.05058898 eV
  energy  without entropy=     -165.02292178  energy(sigma->0) =     -165.03675538
 Edisp (eV)   -1.25603
  in kB     -28.44284   -28.44284   -28.44284     0.00000    -0.00000     0.00000
  external pressure =      -28.44 kB  Pullay stress =        0.00 kB
 VOLUME and BASIS-vectors are now :
 -----------------------------------------------------------------------------
  energy-cutoff  :      600.00
  volume of cell :      149.72
      direct lattice vectors                 reciprocal lattice vectors
     0.000000000  4.214571612  4.214571612    -0.118636020  0.118636020  0.118636020
     4.214571612  0.000000000  4.214571612     0.118636020 -0.118636020  0.118636020
     4.214571612  4.214571612  0.000000000     0.118636020  0.118636020 -0.118636020
  length of vectors
     5.960304333  5.960304333  5.960304333     0.205483613  0.205483613  0.205483613

VASP's OUTCAR for Fe3O4, relaxed in r2SCAN+D4
  FREE ENERGIE OF THE ION-ELECTRON SYSTEM (eV)
  ---------------------------------------------------
  free  energy   TOTEN  =      -165.28426598 eV
  energy  without entropy=     -165.25653578  energy(sigma->0) =     -165.27040088
  Edisp (eV):   -1.48969
  in kB     -28.91451   -28.91451   -28.91451    -0.00000    -0.00000    -0.00000
  external pressure =      -28.91 kB  Pullay stress =        0.00 kB
 VOLUME and BASIS-vectors are now :
 -----------------------------------------------------------------------------
  energy-cutoff  :      600.00
  volume of cell :      149.74
      direct lattice vectors                 reciprocal lattice vectors
     0.000000000  4.214722000  4.214722000    -0.118631786  0.118631786  0.118631786
     4.214722000  0.000000000  4.214722000     0.118631786 -0.118631786  0.118631786
     4.214722000  4.214722000  0.000000000     0.118631786  0.118631786 -0.118631786
  length of vectors
     5.960517014  5.960517014  5.960517014     0.205476281  0.205476281  0.205476281

VASP's OUTCAR for Fe3O4, relaxed in r2SCAN+rVV10
  FREE ENERGIE OF THE ION-ELECTRON SYSTEM (eV)
  ---------------------------------------------------
  free  energy   TOTEN  =      -159.70787341 eV
  energy  without entropy=     -159.67998876  energy(sigma->0) =     -159.69393108
  in kB     -29.83172   -29.83172   -29.83172     0.00000     0.00000     0.00000
  external pressure =      -29.83 kB  Pullay stress =        0.00 kB
 VOLUME and BASIS-vectors are now :
 -----------------------------------------------------------------------------
  energy-cutoff  :      600.00
  volume of cell :      149.72
      direct lattice vectors                 reciprocal lattice vectors
     0.000000000  4.214577435  4.214577435    -0.118635856  0.118635856  0.118635856
     4.214577435 -0.000000000  4.214577435     0.118635856 -0.118635856  0.118635856
     4.214577435  4.214577435 -0.000000000     0.118635856  0.118635856 -0.118635856
  length of vectors
     5.960312568  5.960312568  5.960312568     0.205483330  0.205483330  0.205483330

VASP's OUTCAR for MnAl2O4, relaxed in r2SCAN+D3(BJ)
  FREE ENERGIE OF THE ION-ELECTRON SYSTEM (eV)
  ---------------------------------------------------
  free  energy   TOTEN  =      -150.84738762 eV
  energy  without entropy=     -150.84738762  energy(sigma->0) =     -150.84738762
 Edisp (eV)   -1.60810
  in kB      -7.21695    -7.21695    -7.21695    -0.00000    -0.00000     0.00000
  external pressure =       -7.22 kB  Pullay stress =        0.00 kB
 VOLUME and BASIS-vectors are now :
 -----------------------------------------------------------------------------
  energy-cutoff  :      600.00
  volume of cell :      136.18
      direct lattice vectors                 reciprocal lattice vectors
     0.000000000  4.083459367  4.083459367    -0.122445200  0.122445200  0.122445200
     4.083459367  0.000000000  4.083459367     0.122445200 -0.122445200  0.122445200
     4.083459367  4.083459367  0.000000000     0.122445200  0.122445200 -0.122445200
  length of vectors
     5.774883618  5.774883618  5.774883618     0.212081308  0.212081308  0.212081308

VASP's OUTCAR for MnAl2O4, relaxed in r2SCAN+D4
  FREE ENERGIE OF THE ION-ELECTRON SYSTEM (eV)
  ---------------------------------------------------
  free  energy   TOTEN  =      -150.68255265 eV
  energy  without entropy=     -150.68255265  energy(sigma->0) =     -150.68255265
  Edisp (eV):   -1.44118
  in kB      -7.11462    -7.11462    -7.11462    -0.00000    -0.00000     0.00000
  external pressure =       -7.11 kB  Pullay stress =        0.00 kB
 VOLUME and BASIS-vectors are now :
 -----------------------------------------------------------------------------
  energy-cutoff  :      600.00
  volume of cell :      136.41
      direct lattice vectors                 reciprocal lattice vectors
     0.000000000  4.085788480  4.085788480    -0.122375400  0.122375400  0.122375400
     4.085788480  0.000000000  4.085788480     0.122375400 -0.122375400  0.122375400
     4.085788480  4.085788480  0.000000000     0.122375400  0.122375400 -0.122375400
  length of vectors
     5.778177482  5.778177482  5.778177482     0.211960411  0.211960411  0.211960411

VASP's OUTCAR for MnAl2O4, relaxed in r2SCAN+rVV10
  FREE ENERGIE OF THE ION-ELECTRON SYSTEM (eV)
  ---------------------------------------------------
  free  energy   TOTEN  =      -146.76901441 eV
  energy  without entropy=     -146.76901441  energy(sigma->0) =     -146.76901441
  in kB      -6.77549    -6.77549    -6.77549     0.00000    -0.00000     0.00000
  external pressure =       -6.78 kB  Pullay stress =        0.00 kB
 VOLUME and BASIS-vectors are now :
 -----------------------------------------------------------------------------
  energy-cutoff  :      600.00
  volume of cell :      136.65
      direct lattice vectors                 reciprocal lattice vectors
    -0.000000000  4.088119326  4.088119326    -0.122305628  0.122305628  0.122305628
     4.088119326 -0.000000000  4.088119326     0.122305628 -0.122305628  0.122305628
     4.088119326  4.088119326  0.000000000     0.122305628  0.122305628 -0.122305628
  length of vectors
     5.781473795  5.781473795  5.781473795     0.211839561  0.211839561  0.211839561

VASP's OUTCAR for MnFe2O4, relaxed in r2SCAN+D3(BJ)
  FREE ENERGIE OF THE ION-ELECTRON SYSTEM (eV)
  ---------------------------------------------------
  free  energy   TOTEN  =      -168.46315992 eV
  energy  without entropy=     -168.44020033  energy(sigma->0) =     -168.45168013
 Edisp (eV)   -1.23991
  in kB     -21.93078   -21.93078   -21.93078     0.00000    -0.00000     0.00000
  external pressure =      -21.93 kB  Pullay stress =        0.00 kB
 VOLUME and BASIS-vectors are now :
 -----------------------------------------------------------------------------
  energy-cutoff  :      600.00
  volume of cell :      156.19
      direct lattice vectors                 reciprocal lattice vectors
    -0.000000000  4.274369265  4.274369265    -0.116976323  0.116976323  0.116976323
     4.274369265 -0.000000000  4.274369265     0.116976323 -0.116976323  0.116976323
     4.274369265  4.274369265 -0.000000000     0.116976323  0.116976323 -0.116976323
  length of vectors
     6.044870985  6.044870985  6.044870985     0.202608935  0.202608935  0.202608935

VASP's OUTCAR for MnFe2O4, relaxed in r2SCAN+D4
  FREE ENERGIE OF THE ION-ELECTRON SYSTEM (eV)
  ---------------------------------------------------
  free  energy   TOTEN  =      -168.67435480 eV
  energy  without entropy=     -168.65164121  energy(sigma->0) =     -168.66299800
  Edisp (eV):   -1.44951
  in kB     -23.85829   -23.85829   -23.85829    -0.00000    -0.00000    -0.00000
  external pressure =      -23.86 kB  Pullay stress =        0.00 kB
 VOLUME and BASIS-vectors are now :
 -----------------------------------------------------------------------------
  energy-cutoff  :      600.00
  volume of cell :      156.32
      direct lattice vectors                 reciprocal lattice vectors
     0.000000000  4.275570833  4.275570833    -0.116943449  0.116943449  0.116943449
     4.275570833 -0.000000000  4.275570833     0.116943449 -0.116943449  0.116943449
     4.275570833  4.275570833  0.000000000     0.116943449  0.116943449 -0.116943449
  length of vectors
     6.046570259  6.046570259  6.046570259     0.202551995  0.202551995  0.202551995

VASP's OUTCAR for MnFe2O4, relaxed in r2SCAN+rVV10
  FREE ENERGIE OF THE ION-ELECTRON SYSTEM (eV)
  ---------------------------------------------------
  free  energy   TOTEN  =      -163.15779035 eV
  energy  without entropy=     -163.13396324  energy(sigma->0) =     -163.14587680
  in kB     -21.68766   -21.68766   -21.68766     0.00000    -0.00000    -0.00000
  external pressure =      -21.69 kB  Pullay stress =        0.00 kB
 VOLUME and BASIS-vectors are now :
 -----------------------------------------------------------------------------
  energy-cutoff  :      600.00
  volume of cell :      156.02
      direct lattice vectors                 reciprocal lattice vectors
    -0.000000000  4.272883589  4.272883589    -0.117016996  0.117016996  0.117016996
     4.272883589  0.000000000  4.272883589     0.117016996 -0.117016996  0.117016996
     4.272883589  4.272883589  0.000000000     0.117016996  0.117016996 -0.117016996
  length of vectors
     6.042769922  6.042769922  6.042769922     0.202679382  0.202679382  0.202679382

VASP's OUTCAR for CaAl2O4 (P2_1/m), relaxed in r2SCAN+D3(BJ)
  FREE ENERGIE OF THE ION-ELECTRON SYSTEM (eV)
  ---------------------------------------------------
  free  energy   TOTEN  =      -147.44103334 eV
  energy  without entropy=     -147.44103334  energy(sigma->0) =     -147.44103334
 Edisp (eV)   -1.59925
  in kB      -2.40361    -2.52355    -2.38623     0.00000     0.00000     0.00069
  external pressure =       -2.44 kB  Pullay stress =        0.00 kB
 VOLUME and BASIS-vectors are now :
 -----------------------------------------------------------------------------
  energy-cutoff  :      600.00
  volume of cell :      142.76
      direct lattice vectors                 reciprocal lattice vectors
     0.000000000 -3.744566669  0.000000000     0.000000000 -0.267053597  0.000000000
    -5.539470999  0.000000000 -0.000148955    -0.180521674  0.000000000 -0.036393311
     1.387498254  0.000000000 -6.882404994     0.000003907  0.000000000 -0.145297259
  length of vectors
     3.744566669  5.539471001  7.020872446     0.267053597  0.184153599  0.145297259

VASP's OUTCAR for CaAl2O4 (P2_1/m), relaxed in r2SCAN+D4
  FREE ENERGIE OF THE ION-ELECTRON SYSTEM (eV)
  ---------------------------------------------------
  free  energy   TOTEN  =      -147.05381679 eV
  energy  without entropy=     -147.05381679  energy(sigma->0) =     -147.05381679
  Edisp (eV):   -1.20819
  in kB      -2.24879    -2.29103    -2.21685     0.00000     0.00000    -0.00419
  external pressure =       -2.25 kB  Pullay stress =        0.00 kB
 VOLUME and BASIS-vectors are now :
 -----------------------------------------------------------------------------
  energy-cutoff  :      600.00
  volume of cell :      143.16
      direct lattice vectors                 reciprocal lattice vectors
    -0.000000000 -3.748536875  0.000000000    -0.000000000 -0.266770752  0.000000000
    -5.543759473  0.000000000 -0.000042287    -0.180382729  0.000000000 -0.036361267
     1.388705085 -0.000000000 -6.889155248     0.000001107 -0.000000000 -0.145155455
  length of vectors
     3.748536875  5.543759473  7.027728071     0.266770752  0.184011061  0.145155455

VASP's OUTCAR for CaAl2O4 (P2_1/m), relaxed in r2SCAN+rVV10
  FREE ENERGIE OF THE ION-ELECTRON SYSTEM (eV)
  ---------------------------------------------------
  free  energy   TOTEN  =      -143.71081720 eV
  energy  without entropy=     -143.71081720  energy(sigma->0) =     -143.71081720
  in kB      -2.24866    -2.37139    -2.13588     0.00000     0.00000     0.00902
  external pressure =       -2.25 kB  Pullay stress =        0.00 kB
 VOLUME and BASIS-vectors are now :
 -----------------------------------------------------------------------------
  energy-cutoff  :      600.00
  volume of cell :      143.31
      direct lattice vectors                 reciprocal lattice vectors
     0.000000000 -3.748725800  0.000000000    -0.000000000 -0.266757307  0.000000000
    -5.546915806  0.000000000 -0.000047633    -0.180280052 -0.000000000 -0.036349857
     1.389607954 -0.000000000 -6.891872971     0.000001246  0.000000000 -0.145098186
  length of vectors
     3.748725800  5.546915807  7.030570625     0.266757307  0.183908154  0.145098186

VASP's OUTCAR for Hg, relaxed in r2SCAN+D3(BJ)
  FREE ENERGIE OF THE ION-ELECTRON SYSTEM (eV)
  ---------------------------------------------------
  free  energy   TOTEN  =       -49.46444627 eV
  energy  without entropy=      -49.46255734  energy(sigma->0) =      -49.46350181
 Edisp (eV)   -0.19356
  in kB       3.93722     0.59318     4.00741     0.00000     0.00000    -0.56222
  external pressure =        2.85 kB  Pullay stress =        0.00 kB
 VOLUME and BASIS-vectors are now :
 -----------------------------------------------------------------------------
  energy-cutoff  :      600.00
  volume of cell :       25.52
      direct lattice vectors                 reciprocal lattice vectors
    -0.394908513  0.000000000  2.948534363    -0.000434596 -0.000000000  0.339093343
     2.404231500 -1.799472841  0.003081364     0.207930970 -0.277859153  0.027848992
     2.404231500  1.799472841  0.003081364     0.207930970  0.277859153  0.027848992
  length of vectors
     2.974862623  3.003071944  3.003071944     0.339093622  0.348161692  0.348161692

VASP's OUTCAR for Hg, relaxed in r2SCAN+D4
  FREE ENERGIE OF THE ION-ELECTRON SYSTEM (eV)
  ---------------------------------------------------
  free  energy   TOTEN  =       -49.41910310 eV
  energy  without entropy=      -49.41734006  energy(sigma->0) =      -49.41822158
  Edisp (eV):   -0.14135
  in kB       3.94289    -2.03444    -0.09746     0.00000     0.00000    -1.52647
  external pressure =        0.60 kB  Pullay stress =        0.00 kB
 VOLUME and BASIS-vectors are now :
 -----------------------------------------------------------------------------
  energy-cutoff  :      600.00
  volume of cell :       25.86
      direct lattice vectors                 reciprocal lattice vectors
    -0.383673772  0.000000000  2.956696095    -0.002441382 -0.000000000  0.337898544
     2.414058874 -1.809505030  0.017442041     0.206926044 -0.276318657  0.026851625
     2.414058874  1.809505030  0.017442041     0.206926044  0.276318657  0.026851625
  length of vectors
     2.981485764  3.017000651  3.017000651     0.337907364  0.346253372  0.346253372

VASP's OUTCAR for Hg, relaxed in r2SCAN+rVV10
  FREE ENERGIE OF THE ION-ELECTRON SYSTEM (eV)
  ---------------------------------------------------
  free  energy   TOTEN  =       -48.68431460 eV
  energy  without entropy=      -48.68231642  energy(sigma->0) =      -48.68331551
  in kB       4.30106     0.19945     3.18318     0.00000     0.00000    -0.68912
  external pressure =        2.56 kB  Pullay stress =        0.00 kB
 VOLUME and BASIS-vectors are now :
 -----------------------------------------------------------------------------
  energy-cutoff  :      600.00
  volume of cell :       25.34
      direct lattice vectors                 reciprocal lattice vectors
    -0.399680725 -0.000000000  2.946083102     0.000234575  0.000000000  0.339465562
     2.393665460 -1.797054484 -0.001654056     0.208904246 -0.278233078  0.028341020
     2.393665460  1.797054484 -0.001654056     0.208904246  0.278233078  0.028341020
  length of vectors
     2.973070858  2.993165864  2.993165864     0.339465643  0.349081427  0.349081427

VASP's OUTCAR for CaAl2O4 (P2_1/c), relaxed in r2SCAN+D3(BJ)
  FREE ENERGIE OF THE ION-ELECTRON SYSTEM (eV)
  ---------------------------------------------------
  free  energy   TOTEN  =      -588.00841905 eV
  energy  without entropy=     -588.00841905  energy(sigma->0) =     -588.00841905
 Edisp (eV)   -5.26694
  in kB      -1.59117    -1.52671    -1.53631     0.00000     0.00000    -0.00569
  external pressure =       -1.55 kB  Pullay stress =        0.00 kB
 VOLUME and BASIS-vectors are now :
 -----------------------------------------------------------------------------
  energy-cutoff  :      600.00
  volume of cell :      688.90
      direct lattice vectors                 reciprocal lattice vectors
     7.882967829  0.000000000 -0.002045065     0.126858644  0.000000000  0.011054294
     0.000000000  8.564056007 -0.000000000     0.000000000  0.116767102  0.000000000
    -0.889213421 -0.000000000 10.204577839     0.000025423  0.000000000  0.097997450
  length of vectors
     7.882968094  8.564056007 10.243247014     0.127339361  0.116767102  0.097997453

VASP's OUTCAR for CaAl2O4 (P2_1/c), relaxed in r2SCAN+D4
  FREE ENERGIE OF THE ION-ELECTRON SYSTEM (eV)
  ---------------------------------------------------
  free  energy   TOTEN  =      -586.90182024 eV
  energy  without entropy=     -586.90182024  energy(sigma->0) =     -586.90182024
  Edisp (eV):   -4.14439
  in kB      -1.45556    -1.48102    -1.48222     0.00000     0.00000     0.02590
  external pressure =       -1.47 kB  Pullay stress =        0.00 kB
 VOLUME and BASIS-vectors are now :
 -----------------------------------------------------------------------------
  energy-cutoff  :      600.00
  volume of cell :      691.20
      direct lattice vectors                 reciprocal lattice vectors
     7.894861278  0.000000000 -0.002315558     0.126667912 -0.000000000  0.011051508
     0.000000000  8.574236282  0.000000000     0.000000000  0.116628463  0.000000000
    -0.890900946 -0.000000000 10.211145840     0.000028724 -0.000000000  0.097934708
  length of vectors
     7.894861618  8.574236282 10.249936773     0.127149108  0.116628463  0.097934713

VASP's OUTCAR for CaAl2O4 (P2_1/c), relaxed in r2SCAN+rVV10
  FREE ENERGIE OF THE ION-ELECTRON SYSTEM (eV)
  ---------------------------------------------------
  free  energy   TOTEN  =      -573.17590543 eV
  energy  without entropy=     -573.17590543  energy(sigma->0) =     -573.17590543
  in kB      -1.31753    -1.37466    -1.30568     0.00000     0.00000     0.06516
  external pressure =       -1.33 kB  Pullay stress =        0.00 kB
 VOLUME and BASIS-vectors are now :
 -----------------------------------------------------------------------------
  energy-cutoff  :      600.00
  volume of cell :      690.92
      direct lattice vectors                 reciprocal lattice vectors
     7.892587170  0.000000000 -0.004160891     0.126706938 -0.000000000  0.010948540
     0.000000000  8.574033957  0.000000000     0.000000000  0.116631215  0.000000000
    -0.882266609 -0.000000000 10.210430152     0.000051635 -0.000000000  0.097943528
  length of vectors
     7.892588266  8.574033957 10.248476875     0.127179081  0.116631215  0.097943542

VASP's OUTCAR for Hg gas, relaxed in r2SCAN+D3(BJ)
  FREE ENERGIE OF THE ION-ELECTRON SYSTEM (eV)
  ---------------------------------------------------
  free  energy   TOTEN  =       -48.82505484 eV
  energy  without entropy=      -48.82505484  energy(sigma->0) =      -48.82505484
 Edisp (eV)   -0.00050
  in kB      -0.02071    -0.02031    -0.01994     0.00000     0.00000     0.00000
  external pressure =       -0.02 kB  Pullay stress =        0.00 kB
 VOLUME and BASIS-vectors are now :
 -----------------------------------------------------------------------------
  energy-cutoff  :      600.00
  volume of cell :     1441.88
      direct lattice vectors                 reciprocal lattice vectors
    11.000000000  0.000000000  0.000000000     0.090909091  0.000000000  0.000000000
     0.000000000 11.300000000  0.000000000     0.000000000  0.088495575  0.000000000
     0.000000000  0.000000000 11.600000000     0.000000000  0.000000000  0.086206897
  length of vectors
    11.000000000 11.300000000 11.600000000     0.090909091  0.088495575  0.086206897

VASP's OUTCAR for Hg gas, relaxed in r2SCAN+D4
  FREE ENERGIE OF THE ION-ELECTRON SYSTEM (eV)
  ---------------------------------------------------
  free  energy   TOTEN  =       -48.82503536 eV
  energy  without entropy=      -48.82503536  energy(sigma->0) =      -48.82503536
  Edisp (eV):   -0.00047
  in kB      -0.02295    -0.02255    -0.02196     0.00000     0.00000     0.00000
  external pressure =       -0.02 kB  Pullay stress =        0.00 kB
 VOLUME and BASIS-vectors are now :
 -----------------------------------------------------------------------------
  energy-cutoff  :      600.00
  volume of cell :     1441.88
      direct lattice vectors                 reciprocal lattice vectors
    11.000000000  0.000000000  0.000000000     0.090909091  0.000000000  0.000000000
     0.000000000 11.300000000  0.000000000     0.000000000  0.088495575  0.000000000
     0.000000000  0.000000000 11.600000000     0.000000000  0.000000000  0.086206897
  length of vectors
    11.000000000 11.300000000 11.600000000     0.090909091  0.088495575  0.086206897

VASP's OUTCAR for Hg gas, relaxed in r2SCAN+rVV10
  FREE ENERGIE OF THE ION-ELECTRON SYSTEM (eV)
  ---------------------------------------------------
  free  energy   TOTEN  =       -47.96823013 eV
  energy  without entropy=      -47.96823013  energy(sigma->0) =      -47.96823013
  in kB      -0.02057    -0.02028    -0.02019     0.00000     0.00000     0.00000
  external pressure =       -0.02 kB  Pullay stress =        0.00 kB
 VOLUME and BASIS-vectors are now :
 -----------------------------------------------------------------------------
  energy-cutoff  :      600.00
  volume of cell :     1441.88
      direct lattice vectors                 reciprocal lattice vectors
    11.000000000  0.000000000  0.000000000     0.090909091  0.000000000  0.000000000
     0.000000000 11.300000000  0.000000000     0.000000000  0.088495575  0.000000000
     0.000000000  0.000000000 11.600000000     0.000000000  0.000000000  0.086206897
  length of vectors
    11.000000000 11.300000000 11.600000000     0.090909091  0.088495575  0.086206897
